# A search for hops corrected by DFT for F3-1: Ca3Sc2P4O16

Its self-consistent runs
| Program | Functional | Cutoff (eV) | Cell | Å³/atom | k-points | Energy (eV) | Pressure (GPa) | Largest force (eV/Å) |
| --- | --- | --- | --- | --- | --- | --- | --- | --- |
| VASP | r2scan+rvv10 (charge -2) | 600 | Ca5Sc4P8O32 | 12.847 | 1 | −510.21218 | 4.298 | 1.9423 |
| VASP | r2scan+rvv10 (charge -2) | 600 | Ca5Sc4P8O32 | 12.847 | 1 | −510.11226 | 4.476 | 3.0996 |
| VASP | r2scan+rvv10 (charge -2) | 600 | Ca5Sc4P8O32 | 12.847 | 1 | −510.38691 | 4.208 | 0.3141 |
| VASP | r2scan+rvv10 (charge -2) | 600 | Ca5Sc4P8O32 | 12.847 | 1 | −508.55461 | 5.785 | 1.0152 |
| VASP | r2scan+rvv10 (charge -2) | 600 | Ca5Sc4P8O32 | 12.847 | 1 | −508.62357 | 6.628 | 0.6123 |
| VASP | r2scan+rvv10 (charge -2) | 600 | Ca5Sc4P8O32 | 12.847 | 1 | −508.65298 | 6.774 | 0.2307 |
| VASP | r2scan+rvv10 (charge -2) | 600 | Ca5Sc4P8O32 | 12.847 | 1 | −508.67442 | 6.837 | 0.2660 |
| VASP | r2scan+rvv10 (charge -2) | 600 | Ca5Sc4P8O32 | 12.847 | 1 | −508.67408 | 6.877 | 0.2034 |
| VASP | r2scan+rvv10 (charge -2) | 600 | Ca5Sc4P8O32 | 12.847 | 1 | −508.66865 | 6.683 | 0.2375 |
| VASP | r2scan+rvv10 (charge -2) | 600 | Ca5Sc4P8O32 | 12.847 | 1 | −498.57491 | 5.894 | 9.1341 |
| VASP | r2scan+rvv10 (charge -2) | 600 | Ca5Sc4P8O32 | 12.847 | 1 | −502.36846 | 4.101 | 8.6831 |
| VASP | r2scan+rvv10 (charge -2) | 600 | Ca5Sc4P8O32 | 12.847 | 1 | −505.33030 | 4.765 | 4.5710 |
| VASP | r2scan+rvv10 (charge -2) | 600 | Ca5Sc4P8O32 | 12.847 | 1 | −506.36193 | 4.203 | 2.5415 |
| VASP | r2scan+rvv10 (charge -2) | 600 | Ca5Sc4P8O32 | 12.847 | 1 | −506.91716 | 4.499 | 1.4735 |
| VASP | r2scan+rvv10 (charge -2) | 600 | Ca5Sc4P8O32 | 12.847 | 1 | −507.20094 | 5.419 | 1.2071 |
| VASP | r2scan+rvv10 (charge -2) | 600 | Ca5Sc4P8O32 | 12.847 | 1 | −507.36438 | 5.692 | 1.0693 |
| VASP | r2scan+rvv10 (charge -2) | 600 | Ca5Sc4P8O32 | 12.847 | 1 | −507.43814 | 5.014 | 1.0569 |
| VASP | r2scan+rvv10 (charge -2) | 600 | Ca5Sc4P8O32 | 12.847 | 1 | −507.51929 | 5.353 | 0.8412 |
| VASP | r2scan+rvv10 (charge -2) | 600 | Ca5Sc4P8O32 | 12.847 | 1 | −507.42154 | 6.321 | 2.5108 |
| VASP | r2scan+rvv10 (charge -2) | 600 | Ca5Sc4P8O32 | 12.847 | 1 | −507.58408 | 5.408 | 0.6867 |
| VASP | r2scan+rvv10 (charge -2) | 600 | Ca5Sc4P8O32 | 12.847 | 1 | −509.70465 | 4.990 | 1.5506 |
| VASP | r2scan+rvv10 (charge -2) | 600 | Ca5Sc4P8O32 | 12.847 | 1 | −509.75118 | 5.852 | 1.9326 |
| VASP | r2scan+rvv10 (charge -2) | 600 | Ca5Sc4P8O32 | 12.847 | 1 | −509.87305 | 5.596 | 0.1526 |
| VASP | r2scan+rvv10 (charge -2) | 600 | Ca5Sc4P8O32 | 12.847 | 1 | −509.53877 | 4.434 | 1.1027 |
| VASP | r2scan+rvv10 (charge -2) | 600 | Ca5Sc4P8O32 | 12.847 | 1 | −509.61007 | 4.387 | 0.6089 |
| VASP | r2scan+rvv10 (charge -2) | 600 | Ca5Sc4P8O32 | 12.847 | 1 | −509.63369 | 4.282 | 0.0733 |
| VASP | r2scan+rvv10 (charge -2) | 600 | Ca5Sc4P8O32 | 12.847 | 1 | −509.63474 | 4.146 | 0.2890 |
